# Phonons of NaBr in DFT: Na9CaCu9Hg6Pd2Br36

Calculated with VASP (r²SCAN+rVV10) and phonopy.

## The displacements

| Run | Atom | Displacement (Å) | Energy above the undisplaced cell (meV) | Restoring force over displacement (eV/Å²) | Electronic steps |
| --- | --- | --- | --- | --- | --- |
| 1 | Na 1 | 0.0115 0.0115 0.0115 | 0.49 | 1.994 | 9 |
| 2 | Br 17 | 0.0115 0.0115 0.0115 | 0.52 | 2.593 | 11 |
| 3 | Na 1 | −0.0115 −0.0115 −0.0115 | 0.49 | 1.994 | 9 |
| 4 | Br 17 | −0.0115 −0.0115 −0.0115 | 0.51 | 2.592 | 11 |

## The run that the report quotes

```
DAV:   5    -0.319368430565E+03    0.23141E-02   -0.78745E-04   312   0.108E-01    0.107E-02
DAV:   6    -0.319368415486E+03    0.15079E-04   -0.35800E-05   392   0.262E-02    0.488E-03
DAV:   7    -0.319368367951E+03    0.47535E-04   -0.38579E-06   280   0.887E-03    0.107E-03
DAV:   8    -0.319368356722E+03    0.11229E-04   -0.29442E-07   192   0.361E-03    0.612E-04
DAV:   9    -0.319368357841E+03   -0.11193E-05   -0.83448E-08   192   0.143E-03    0.389E-04
DAV:  10    -0.319368360489E+03   -0.26480E-05   -0.48443E-08   192   0.185E-03    0.771E-05
DAV:  11    -0.319368359887E+03    0.60179E-06   -0.19540E-08   192   0.782E-04
   1 F= -.31936836E+03 E0= -.31936836E+03  d E =-.352444E-25
```

```
  FREE ENERGIE OF THE ION-ELECTRON SYSTEM (eV)
  ---------------------------------------------------
  free  energy   TOTEN  =      -319.36835989 eV

  energy  without entropy=     -319.36835989  energy(sigma->0) =     -319.36835989
 POSITION                                       TOTAL-FORCE (eV/Angst)
 -----------------------------------------------------------------------------------
      2.94188      2.94188      2.94188        -0.001624     -0.001624     -0.001624
      2.94188      5.88377      5.88377         0.007255      0.001289      0.001289
     -2.94188      2.94188      2.94188         0.001459     -0.000082     -0.000082
     -2.94188      5.88377      5.88377         0.007776      0.001229      0.001229
      5.88377      2.94188      5.88377         0.001289      0.007255      0.001289
      0.00000      0.00000      2.94188         0.001229      0.001229      0.007776
      0.00000      2.94188      5.88377        -0.000732      0.000163     -0.000746
      0.00000      5.88377      8.82565        -0.000746     -0.000732      0.000163
      2.94188     -2.94188      2.94188        -0.000082      0.001459     -0.000082
      2.94188      0.00000      5.88377         0.000163     -0.000732     -0.000746
      2.94188      2.94188      8.82565        -0.000082     -0.000082      0.001459
      2.94188      5.88377     11.76754         0.000163     -0.000746     -0.000732
      5.88377     -2.94188      5.88377         0.001229      0.007776      0.001229
      5.88377      0.00000      8.82565        -0.000732     -0.000746      0.000163
      5.88377      2.94188     11.76754        -0.000746      0.000163     -0.000732
      0.00000      0.00000      8.82565         0.001289      0.001289      0.007255
      0.01155      0.01155      0.01155        -0.029942     -0.029942     -0.029942
      0.00000      2.94188      2.94188        -0.000155      0.003891      0.003891
      0.00000      5.88377      5.88377         0.000929      0.000268      0.000268
      0.00000      8.82565      8.82565        -0.000137      0.003801      0.003801
      2.94188      0.00000      2.94188         0.003891     -0.000155      0.003891
      2.94188      2.94188      5.88377         0.003801      0.003801     -0.000137
      2.94188      5.88377      8.82565        -0.000843     -0.000146     -0.000872
     -2.94188      2.94188      5.88377        -0.000872     -0.000843     -0.000146
      5.88377      0.00000      5.88377         0.000268      0.000929      0.000268
      5.88377      2.94188      8.82565        -0.000146     -0.000843     -0.000872
      0.00000      0.00000      5.88377         0.000268      0.000268      0.000929
      0.00000      2.94188      8.82565        -0.000146     -0.000872     -0.000843
      8.82565      0.00000      8.82565         0.003801     -0.000137      0.003801
      2.94188     -2.94188      5.88377        -0.000843     -0.000872     -0.000146
      2.94188      0.00000      8.82565        -0.000872     -0.000146     -0.000843
      2.94188      2.94188     11.76754         0.003891      0.003891     -0.000155
 -----------------------------------------------------------------------------------
    total drift:                               -0.000334     -0.000334     -0.000333
```

## Frequencies at the wave vectors that the supercell holds, in THz

(0.000, 0.500, 0.500): 1.77 1.77 2.78 4.71 4.71 4.98

(0.500, −0.250, −0.250): 2.01 2.36 3.16 4.13 4.75 5.57
